# Local structure and the atoms' vibrations: NaB4SbF16, polymorph S2

The nominal charges in NaB4SbF16 are Na +1, B +3, Sb +3 and F -1.

Local structure and the atoms' vibrations of polymorph S2: near contacts, from the learned potential's harmonic phonons
Polymorph S2's values are those of ordering S2 (P1, 44 atoms) alone. It stands for 100% of the weight at 300 K, which is its own and that of any other orderings that weren't calculated and are assigned to it. It is periodic, so disorder among the sites isn't included.
| Pair | Contacts in the primitive cell | Mean length (Å) | Static variance (Å²) | Thermal σ² at 20 K (Å²) | At 300 K | Range of lengths (Å) | Range of σ² at 300 K |
| --- | --- | --- | --- | --- | --- | --- | --- |
| B–F | 32 | 1.404 | 0.0051 | 0.0027 | 0.0031 | 1.344 to 1.564 | 0.0021 to 0.0070 |
| Na–F | 12 | 2.332 | 0.0032 | 0.0075 | 0.0237 | 2.239 to 2.407 | 0.0126 to 0.0379 |
| Sb–F | 2 | 1.883 | 0.0000 | 0.0016 | 0.0019 | 1.881 to 1.886 | 0.0018 to 0.0019 |

The atoms' vibrations in S2, where β is the reduced partition function ratio for a nominal isotope one unit heavier than the element's mean mass
| Element | Kinetic energy at 300 K (meV) | Mean force constant (N/m) | 1000 ln β per mass unit at 300 K | At 600 K |
| --- | --- | --- | --- | --- |
| B | 90.05 | 620 | 167.94 | 52.94 |
| F | 51.67 | 235 | 24.93 | 7.11 |
| Na | 41.04 | 42 | 3.64 | 0.93 |
| Sb | 41.50 | 290 | 0.86 | 0.23 |

Limits and warnings
The motion is harmonic, so the peaks are symmetric. These values have no error bar of their own. In a shaken cell the potential's harmonic forces are 1.04 times r²SCAN+rVV10's, and σ² goes as the inverse square root of that ratio when cold and as its inverse when hot.
With the force constants interpolated between the supercell's own wave vectors, S2 has imaginary modes down to 0.14i THz, which are left out of any sum that meets them. At q = (1/2, 0, 1/2) in the conventional cell's reciprocal axes, interpolation gives 0.14i THz, and a supercell that holds that wave vector gives 0.21 THz. So that mode is an artefact of the interpolation.
In S2 56% of the rms force at 300 K isn't harmonic, so its values at that temperature and above are rough.
For Na in S2 41% of the rms force isn't harmonic at 100 K, so that element's motion is rough from there.
No separate long-range electric term is added to the phonons, so the splitting of longitudinal from transverse optical modes is missing at Γ and rough near it.
Neutrons are strongly absorbed by natural B, and that absorption is left out.

Wall time and hardware
The phonons, the pair distributions and the neutron spectra together, in the learned potential, for S2 (44 atoms in the cell): 86 s on one H100 and 20 CPU cores, both shared with up to five other calculations.
